# Thermal conductivity of the lattice: Sm4Au3Br11, polymorph S4

The nominal charges in Sm4Au3Br11 are Sm +2, Au +1 and Br -1.

Thermal conductivity of the lattice of polymorph S4, from three-phonon and isotope scattering in the learned potential (phono3py, relaxation times, with the terms between branches)
| T (K) | Mean over directions (W/(m K)) | Share from coherence between branches |
| --- | --- | --- |
| 100 | 1.36 | 9% |
| 200 | 0.764 | 23% |
| 300 | 0.580 | 33% |
| 600 | 0.400 | 51% |
| 900 | 0.339 | 62% |

At 300 K, in W/(m K)
| Mean | Error bar | Along a | Along b | Along c | Mean with 30 nm grains |
| --- | --- | --- | --- | --- | --- |
| 0.58 | ±0.14 | 0.423 | 0.760 | 0.506 | 0.443 |

Sources of the error bar of S4, added in quadrature
| Source | Arithmetic | Change (W/(m K)) |
| --- | --- | --- |
| Mesh, carried on to an endless one | (0.580 − 0.531)/(∛(147/60) − 1) | 0.141 |
| Range of the constants | 0.542 − 0.531 | 0.011 |

Diffusivity κ/C and effusivity √(κC) of S4, from the mean conductivity and the harmonic heat capacity
| T (K) | κ (W/(m K)) | C (MJ/(m³ K)) | Diffusivity (mm²/s) | Effusivity (W √s/(m² K)) |
| --- | --- | --- | --- | --- |
| 100 | 1.36 | 1.16 | 1.18 | 1260 |
| 300 | 0.580 | 1.39 | 0.419 | 900 |
| 600 | 0.400 | 1.41 | 0.284 | 750 |

The modes of S4 at 300 K, with medians weighted by the heat carried as particles
| Median frequency (THz) | Speed (km/s) | Lifetime (ps) | Mean free path (nm) |
| --- | --- | --- | --- |
| 0.6 | 1.14 | 12 | 15 |

Anharmonicity of S4
| T (K) | Width ÷ frequency, capped at 100%, mean by heat capacity | Heat capacity in overdamped modes | Anharmonic share of the rms force |
| --- | --- | --- | --- |
| 100 | 1.0% | 0.0% | 17% |
| 300 | 3.2% | 0.0% | 29% |
| 600 | 6.4% | 0.0% | 38% |

Limits and warnings
The bar is the mean's alone, and covers the mesh and the range of the third-order constants, but those constants weren't tested against DFT for S4. It doesn't cover the harmonic supercell's size, four-phonon scattering, the shift of frequencies with temperature or defects, which may matter more.
This is the lattice's part alone. If it is a metal, as in the DFT that relaxed it, the electrons carry heat too and scatter the phonons, and both are left out.
For these phonons DFT's structure of S4 was relaxed afresh in the learned potential, which changed it by −5.0% in volume and up to 0.27 Å in an atom's place. The phonons are those of the result, which can differ from the search's structure too.
The potential has no spins, so magnetic order, its heat capacity and its coupling to the lattice are left out.
For Au in S4 42% of the rms force isn't harmonic at 600 K, so that element's motion is rough from there.
No separate long-range electric term is added to the phonons, so the splitting of longitudinal from transverse optical modes is missing at Γ and rough near it.
The values are for a perfect crystal, and assume that the phase survives at each temperature.

Wall time and hardware
The test of anharmonicity, the third-order constants and phono3py's three runs, in the learned potential, for S4 (36 atoms in the cell): 980 s on one H100 and 20 CPU cores, both shared with up to five other calculations.


